# The linear electro-optic effect: Zn3BP3O12, polymorph S1

The nominal charges in Zn3BP3O12 are Zn +2, B +3, P +5 and O -2.

The modes are from r²SCAN+rVV10, and the response to a field from r²SCAN, in our DFT code.

A field changes the inverse of ε∞ by r times the field, which is the linear electro-optic effect. In a field too fast for the crystal to change its shape, r has two parts. The electrons' is −4d/n⁴ along a principal axis, from the second-harmonic tensor d that was calculated with the piezoelectricity. In pm/V, with the light's pairs xx, yy, zz, yz, xz and xy as rows and the field along x, y and z as columns, it is:

```
-0.294   0.000  -0.090
 0.134   0.000  -0.113
 0.118   0.000   0.034
 0.000  -0.114   0.000
-0.089   0.000   0.118
 0.000   0.135   0.000
```

The ions' part comes from modes that both carry a dipole p and have a Raman tensor R. A field E moves the mode by p·E/ω², which changes ε∞ by 4πR/V times that. The dipoles and tensors are those calculated for the infrared and Raman spectra. Each mode gives the following to r₁₁, the largest entry of the whole, and to its own largest entry, in pm/V:

| cm⁻¹ | Symmetry | Size of p (e/√amu) | Size of R (Å²/√amu) | To r₁₁ | Its largest |
| --- | --- | --- | --- | --- | --- |
| 60.9 | A′ | 0.1943 | 0.219 | -0.6979 | 0.6979 |
| 65.6 | A″ | 0.0335 | 0.043 | 0.0000 | 0.0185 |
| 81.7 | A′ | 0.0713 | 0.088 | 0.0177 | 0.0461 |
| 83.5 | A′ | 0.2271 | 0.202 | -0.0680 | 0.3790 |
| 87.7 | A″ | 0.0075 | 0.044 | 0.0000 | 0.0027 |
| 100.2 | A″ | 0.0776 | 0.009 | 0.0000 | 0.0042 |
| 113.8 | A′ | 0.3101 | 0.213 | -0.2098 | 0.2746 |
| 116.1 | A″ | 0.1586 | 0.103 | 0.0000 | 0.0860 |
| 117.5 | A′ | 0.3774 | 0.386 | 0.6195 | 0.6195 |
| 121.3 | A″ | 0.0408 | 0.117 | 0.0000 | 0.0222 |
| 122.1 | A′ | 0.1410 | 0.171 | 0.0027 | 0.0826 |
| 129.7 | A″ | 0.1608 | 0.040 | 0.0000 | 0.0241 |
| 134.8 | A″ | 0.1386 | 0.062 | 0.0000 | 0.0247 |
| 135.0 | A′ | 0.1743 | 0.130 | -0.0016 | 0.1001 |
| 144.8 | A″ | 0.0184 | 0.153 | 0.0000 | 0.0095 |
| 145.5 | A′ | 0.3765 | 0.277 | -0.3670 | 0.3670 |
| 153.0 | A′ | 0.1567 | 0.228 | 0.0830 | 0.0875 |
| 158.9 | A″ | 0.0111 | 0.036 | 0.0000 | 0.0009 |
| 165.9 | A″ | 0.1388 | 0.228 | 0.0000 | 0.0647 |
| 166.3 | A′ | 0.4638 | 0.130 | 0.0145 | 0.1085 |
| 175.2 | A″ | 0.4089 | 0.094 | 0.0000 | 0.0881 |
| 175.7 | A′ | 0.1840 | 0.083 | -0.0049 | 0.0325 |
| 179.9 | A″ | 0.1737 | 0.163 | 0.0000 | 0.0479 |
| 186.9 | A′ | 0.4272 | 0.196 | -0.0253 | 0.1611 |
| 190.2 | A′ | 0.0875 | 0.228 | 0.0121 | 0.0439 |
| 191.1 | A″ | 0.2309 | 0.087 | 0.0000 | 0.0323 |
| 207.8 | A′ | 0.1476 | 0.248 | -0.0102 | 0.0503 |
| 208.8 | A″ | 0.2056 | 0.115 | 0.0000 | 0.0353 |
| 213.6 | A″ | 0.1725 | 0.312 | 0.0000 | 0.0839 |
| 223.5 | A′ | 0.1714 | 0.675 | -0.1057 | 0.1057 |
| 234.4 | A″ | 0.4190 | 0.062 | 0.0000 | 0.0321 |
| 239.9 | A″ | 0.2283 | 0.189 | 0.0000 | 0.0380 |
| 250.0 | A′ | 0.4636 | 0.676 | -0.2536 | 0.2613 |
| 254.6 | A′ | 0.1753 | 0.419 | -0.0340 | 0.0926 |
| 260.9 | A″ | 0.1934 | 0.107 | 0.0000 | 0.0206 |
| 265.9 | A′ | 0.2918 | 0.355 | -0.0223 | 0.0901 |
| 269.2 | A″ | 0.1922 | 0.189 | 0.0000 | 0.0308 |
| 283.7 | A′ | 0.3919 | 0.487 | 0.0251 | 0.1703 |
| 286.8 | A′ | 0.2932 | 0.350 | 0.0889 | 0.0889 |
| 301.2 | A″ | 0.0298 | 0.230 | 0.0000 | 0.0054 |
| 302.7 | A″ | 0.2989 | 0.106 | 0.0000 | 0.0247 |
| 307.2 | A′ | 0.3755 | 0.357 | 0.0818 | 0.0818 |
| 329.4 | A′ | 0.2624 | 0.856 | -0.1144 | 0.1416 |
| 334.1 | A″ | 0.1743 | 0.059 | 0.0000 | 0.0055 |
| 342.6 | A′ | 0.0817 | 0.610 | -0.0080 | 0.0253 |
| 353.6 | A″ | 0.1129 | 0.142 | 0.0000 | 0.0091 |
| 369.5 | A″ | 0.1147 | 0.038 | 0.0000 | 0.0016 |
| 376.6 | A′ | 0.1683 | 0.126 | -0.0029 | 0.0091 |
| 389.6 | A″ | 0.2406 | 0.298 | 0.0000 | 0.0253 |
| 390.9 | A′ | 0.4967 | 0.807 | -0.0473 | 0.1678 |
| 402.9 | A″ | 0.0367 | 0.196 | 0.0000 | 0.0031 |
| 416.3 | A′ | 0.2355 | 0.271 | -0.0031 | 0.0247 |
| 438.4 | A″ | 0.2305 | 0.289 | 0.0000 | 0.0226 |
| 449.7 | A′ | 0.2434 | 0.247 | -0.0152 | 0.0193 |
| 450.4 | A″ | 0.0980 | 0.217 | 0.0000 | 0.0066 |
| 459.0 | A″ | 0.3037 | 0.068 | 0.0000 | 0.0055 |
| 459.4 | A′ | 0.4023 | 0.358 | -0.0005 | 0.0288 |
| 467.1 | A″ | 0.2152 | 0.228 | 0.0000 | 0.0142 |
| 477.3 | A′ | 0.3834 | 0.627 | -0.0417 | 0.0551 |
| 479.0 | A′ | 0.2466 | 0.552 | 0.0451 | 0.0451 |
| 480.0 | A″ | 0.2245 | 0.097 | 0.0000 | 0.0048 |
| 490.6 | A′ | 0.0361 | 0.974 | -0.0008 | 0.0122 |
| 492.4 | A″ | 0.2988 | 0.184 | 0.0000 | 0.0128 |
| 500.4 | A″ | 0.3322 | 0.312 | 0.0000 | 0.0231 |
| 521.2 | A″ | 0.3079 | 0.184 | 0.0000 | 0.0134 |
| 521.7 | A′ | 0.5576 | 0.346 | 0.0052 | 0.0664 |
| 555.3 | A″ | 0.3415 | 0.148 | 0.0000 | 0.0107 |
| 558.9 | A′ | 0.2476 | 0.680 | 0.0130 | 0.0250 |
| 565.1 | A′ | 0.4002 | 0.383 | -0.0219 | 0.0324 |
| 578.1 | A″ | 0.6264 | 0.293 | 0.0000 | 0.0387 |
| 596.1 | A′ | 0.4010 | 0.797 | -0.0157 | 0.0566 |
| 599.1 | A″ | 0.3112 | 0.224 | 0.0000 | 0.0119 |
| 611.5 | A″ | 0.1950 | 0.247 | 0.0000 | 0.0086 |
| 616.2 | A′ | 0.6722 | 0.605 | -0.0206 | 0.0494 |
| 616.9 | A′ | 0.6888 | 0.620 | -0.0525 | 0.0701 |
| 639.9 | A″ | 0.1489 | 0.263 | 0.0000 | 0.0060 |
| 641.4 | A′ | 0.4145 | 0.133 | -0.0009 | 0.0098 |
| 650.8 | A″ | 0.4579 | 0.410 | 0.0000 | 0.0294 |
| 652.7 | A′ | 0.7882 | 0.690 | 0.0799 | 0.0800 |
| 680.1 | A′ | 0.1138 | 1.277 | 0.0143 | 0.0165 |
| 698.4 | A″ | 0.1396 | 0.145 | 0.0000 | 0.0029 |
| 831.9 | A′ | 0.9627 | 0.329 | -0.0367 | 0.0367 |
| 843.7 | A″ | 0.9420 | 0.126 | 0.0000 | 0.0093 |
| 873.7 | A′ | 0.6798 | 0.429 | -0.0063 | 0.0324 |
| 875.7 | A″ | 0.8178 | 0.755 | 0.0000 | 0.0432 |
| 918.2 | A″ | 0.3331 | 0.101 | 0.0000 | 0.0027 |
| 930.0 | A′ | 0.3926 | 0.715 | 0.0084 | 0.0182 |
| 951.4 | A″ | 0.7326 | 0.191 | 0.0000 | 0.0109 |
| 981.5 | A′ | 0.9270 | 2.649 | -0.1172 | 0.1206 |
| 984.6 | A″ | 1.1721 | 0.825 | 0.0000 | 0.0696 |
| 991.4 | A′ | 1.0598 | 0.851 | 0.0012 | 0.0610 |
| 1004.4 | A″ | 0.2925 | 0.466 | 0.0000 | 0.0095 |
| 1007.0 | A′ | 1.6796 | 0.825 | -0.0194 | 0.0684 |
| 1018.9 | A′ | 0.4720 | 1.198 | 0.0175 | 0.0331 |
| 1034.2 | A″ | 0.4060 | 0.467 | 0.0000 | 0.0110 |
| 1034.3 | A′ | 1.3890 | 1.046 | 0.0041 | 0.0887 |
| 1051.9 | A′ | 0.9009 | 2.613 | 0.0629 | 0.1337 |
| 1065.4 | A″ | 0.1137 | 0.137 | 0.0000 | 0.0007 |
| 1071.1 | A′ | 0.2068 | 2.015 | 0.0130 | 0.0187 |
| 1085.4 | A″ | 1.0305 | 0.549 | 0.0000 | 0.0337 |
| 1088.3 | A′ | 0.5933 | 0.732 | 0.0095 | 0.0204 |
| 1097.8 | A″ | 0.2791 | 1.039 | 0.0000 | 0.0168 |
| 1124.6 | A″ | 0.9888 | 1.188 | 0.0000 | 0.0661 |
| 1124.9 | A′ | 1.4673 | 1.043 | 0.0612 | 0.0805 |
| 1132.5 | A′ | 0.4087 | 0.464 | -0.0007 | 0.0084 |
| 1136.0 | A″ | 0.0826 | 0.778 | 0.0000 | 0.0035 |
| 1169.7 | A″ | 0.2787 | 0.480 | 0.0000 | 0.0069 |
| 1204.5 | A′ | 1.1104 | 1.461 | 0.0027 | 0.0673 |
| 1229.3 | A″ | 0.0631 | 0.793 | 0.0000 | 0.0023 |
| 1244.9 | A′ | 0.5362 | 2.162 | -0.0211 | 0.0661 |
| 1248.7 | A″ | 1.0020 | 0.814 | 0.0000 | 0.0321 |

Together with the electrons' part, the tensor at zero strain is:

```
-1.357   0.000  -0.784
 0.649   0.000  -0.222
 1.110   0.000   0.222
 0.000   0.086   0.000
-0.131   0.000   0.601
 0.000   0.246   0.000
```

So r₁₁ is -0.294 from the electrons plus -1.063 from the ions, or -1.357 pm/V. The estimate for d gives an error under 0.001, an error of 0.00667 Å² in each atom's Raman slopes 0.009, the tests of the frequencies 0.004 and the error of ε∞ 0.006, which is 0.011 in quadrature. A slow field also strains the crystal, which adds a part that isn't included. The light's frequency is taken as zero.

The error bars are numerical, and rounded up. They leave out the functional's own error, which is usually the larger, and all effects of temperature.
